# The Hubbard U and Hund's J: Li4Fe2SnBr14, polymorph S327

The nominal charges in Li4Fe2SnBr14 are Li +1, Fe +3, Sn +4 and Br -1.

Size of each open shell's moment, and the gap on a 2×2×1 k-mesh, in polymorph S327 (VASP)
| Functional | Fe d, mean (μB) | Gap (eV) |
| --- | --- | --- |
| r²SCAN+U, U = 0 eV | 3.747 | 1.628 |
| r²SCAN+U, U = 2 eV | 3.881 | 2.005 |
| r²SCAN+U, U = 4 eV | 4.006 | 2.090 |
| r²SCAN+U, U = 6 eV | 4.125 | 2.121 |
| r²SCAN+U, U = 8 eV | 4.236 | 2.135 |
| r²SCAN+U, U = 10 eV | 4.340 | 2.140 |
| HSE06 | 3.894 | 2.748 |

U at which r²SCAN+U matches HSE06. The error is numerical only, from the spread among atoms and the printed digits. It leaves out the k-mesh, the runs' convergence, the straight-line interpolation, HSE06's own error and the choice of what to match
| Element | U by the moment (eV) | U by the gap (eV) |
| --- | --- | --- |
| Fe | 2.21 ± 0.02 | none |

Linear response of one atom's shell in r²SCAN (VASP)
| Atom | Atoms in the cell | Nearest image (Å) | Shift (eV) | Bare χ₀ (1/eV) | Screened χ (1/eV) | U from these (eV) | U from the energies (eV) |
| --- | --- | --- | --- | --- | --- | --- | --- |
| Fe (atom 5) | 21 | 6.68 | ±0.4 | 0.3500 | 0.0880 | 8.51 | 8.52 |
| Fe (atom 5) | 21 | 6.68 | ±0.2 | 0.3475 | 0.0882 | 8.45 | 8.52 |

U and Hund's J by linear response. U's error adds in quadrature the printed digits, counts against energies, the halved shift (by the energies) and any change of cell, and J's the digits, two ways of weighing the spins and any change of cell
| Atom | U (eV) | J (eV) |
| --- | --- | --- |
| Fe (atom 5) | 8.51 ± 0.03 | 0.86 ± 0.26 |

Size of each open shell's moment, and the gap on a 2×2×1 k-mesh, in state S90 of polymorph S90, on which the adopted U was fixed (VASP)
| Functional | Fe d, mean (μB) | Gap (eV) |
| --- | --- | --- |
| r²SCAN+U, U = 0 eV | 3.750 | 1.573 |
| r²SCAN+U, U = 2 eV | 3.885 | 2.005 |
| r²SCAN+U, U = 4 eV | 4.011 | 2.162 |
| r²SCAN+U, U = 6 eV | 4.131 | 2.213 |
| r²SCAN+U, U = 8 eV | 4.242 | 2.237 |
| r²SCAN+U, U = 10 eV | 4.346 | 2.253 |
| HSE06 | 3.899 | 2.782 |

U at which r²SCAN+U matches HSE06. The error is numerical only, from the spread among atoms and the printed digits. It leaves out the k-mesh, the runs' convergence, the straight-line interpolation, HSE06's own error and the choice of what to match
| Element | U by the moment (eV) | U by the gap (eV) |
| --- | --- | --- |
| Fe | 2.22 ± 0.02 | none |

U adopted for this crystal in VASP, from polymorph S90. Each other calculation states the U that it ran with
| Element | U (eV) | Fixed by |
| --- | --- | --- |
| Fe | 2.2 | HSE06's moment |

Limits and warnings
The open shells' moments start parallel. That need not be the lowest spin order, so gaps in another order or on another k-mesh will differ. There is no spin–orbit coupling, and the atoms are held where r²SCAN+rVV10 put them. The runs leave out rVV10. A U belongs to the projectors on which it acts, here those of VASP's Fe_sv_GW, and doesn't carry over to another code or another PAW file. Only the atoms named were shifted. Any other kind of site may answer differently, which the errors leave out. A matched U is a fit to HSE06, and the linear response's is a curvature of r²SCAN's energy, so the two need not agree, and neither's error covers their difference. The response is from one cell only, whose size is untested, for Fe (atom 5). The adopted U was fixed earlier, on state S90 of polymorph S90, and can differ from this state's.

Wall time and hardware
VASP, r²SCAN+U at U = 4 eV, begun from free atoms: 21 atoms, 2×2×1 k-mesh, 72 s with any restarts, on 60 CPU cores (Intel(R) Xeon(R) Processor)
VASP, r²SCAN+U, begun from another U's orbitals: 21 atoms, 2×2×1 k-mesh, 5 runs with a median of 43 s (40 to 50 s) with any restarts, on 60 CPU cores (Intel(R) Xeon(R) Processor)
VASP, HSE06, begun from r²SCAN+U's orbitals: 21 atoms, 2×2×1 k-mesh, 175 s with any restarts, on 48 CPU cores (Intel(R) Xeon(R) Processor)
VASP, r²SCAN's ground state, from free atoms: 21 atoms, 3×3×2 k-mesh, 191 s with any restarts, on 60 CPU cores (Intel(R) Xeon(R) Processor)
VASP, r²SCAN, with the density held, after shifting one atom's levels: 21 atoms, 3×3×2 k-mesh, 7 runs with a median of 37 s (33 to 39 s) with any restarts, on 60 CPU cores (Intel(R) Xeon(R) Processor)
VASP, r²SCAN, self-consistent, after shifting one atom's levels: 21 atoms, 3×3×2 k-mesh, 6 runs with a median of 86 s (69 to 114 s) with any restarts, on 60 CPU cores (Intel(R) Xeon(R) Processor)
